# The study of a defect in HSE06 for S58: Si3SnHgSe9

Its self-consistent runs, the preliminary ones and those for corrections included. Energies and band edges depend on the cutoff and k-points, and different programs and functionals share no zero. A gap that is reported also takes in k-points off these meshes
| Program | Functional | Cutoff (eV) | Cell | Å³/atom | k-points | Energy (eV) | Band edges on its mesh (eV) | Pressure (GPa) | Largest force (eV/Å) |
| --- | --- | --- | --- | --- | --- | --- | --- | --- | --- |
| Our DFT code | r2scan+rvv10 | 500 | Hg2Sn2Si6Se18 | 27.254 | 10 | −142148.78457 | 5.9156 7.4682 | −0.067 | 0.0352 |
| Our DFT code | r2scan+rvv10 | 500 | Hg2Sn2Si6Se18 | 27.185 | 10 | −142148.78661 | 5.9335 7.5111 | −0.000 | 0.0024 |
| Our DFT code | r2scan+rvv10 | 500 | Hg2Sn2Si6Se18 | 27.185 | 32 | −142148.79029 | 5.9332 7.5110 | 0.000 | 0.0043 |
| Our DFT code | r2scan (the frozen core as stored) | 500 | Hg2Sn2Si6Se18 | 27.185 | 10 | −142185.69210 | 5.9460 7.5390 | 0.703 | 0.0723 |
| Our DFT code | r2scan (the frozen core as stored) | 500 | Hg2Sn2Si6Se18 | 27.185 | 32 | −142185.69562 | 5.9457 7.5390 | 0.703 | 0.0712 |
| Our DFT code | r2scan (the frozen core as stored) | 500 | Hg2Sn2Si6Se18 | 27.185 | 32 | −142185.69562 | 5.9457 7.5390 |  |  |
| Our DFT code | hse06 (the frozen core as stored) | 500 | Hg2Sn2Si6Se18 | 27.185 | 5 | −141988.75886 | 5.6565 7.7462 |  |  |
| Our DFT code | r2scan (the frozen core as stored) | 500 | Hg2Sn2Si6Se18 | 27.185 | 16 | −142185.69507 | 5.9457 7.5390 | 0.703 | 0.0713 |
| VASP | r2scan | 330 | Hg2Sn2Si6Se18 | 27.185 | 16 | −470.31974 |  | 0.652 | 0.0686 |
| VASP | r2scan+rvv10 | 330 | Hg2Sn2Si6Se18 | 27.185 | 16 | −465.55036 |  | 0.024 | 0.0583 |
| Our DFT code | r2scan | 500 | Hg2Sn2Si6Se18 | 27.185 | 10 | −142185.68903 | 5.9495 7.5449 | 0.746 | 0.0586 |
| Our DFT code | r2scan | 500 | Hg2Sn2Si6Se18 | 27.185 | 32 | −142185.69254 | 5.9491 7.5449 | 0.747 | 0.0564 |
| Our DFT code | r2scan | 500 | Hg2Sn2Si6Se18 | 27.185 | 10 | −142185.68903 | 5.9495 7.5449 |  |  |
| Our DFT code | r2scan | 500 | Hg2Sn2Si6Se18 | 27.185 | 14 | −142185.69087 | 5.9493 7.5449 |  |  |

Its other runs
| Program | Run | Functional | Cutoff or basis | Atoms | k-mesh | Charge | Energy (eV) | Levels round the gap (eV) |
| --- | --- | --- | --- | --- | --- | --- | --- | --- |
| VASP | supercell | pbesol | 300 eV | 84 | one point |  | −368.04528 | 2.016 2.108 3.742 3.750 |
| VASP | supercell | pbesol | 300 eV | 83 | one point | +2 | −367.28321 | 2.010 2.080 2.735 3.178 |
| VASP | supercell | pbesol | 300 eV | 83 | one point | +2 | −367.97736 | 1.925 1.949 3.596 3.658 |
| VASP | supercell | pbesol | 300 eV | 83 | one point | +2 | −366.42184 | 1.959 2.026 2.731 3.309 |
| VASP | supercell | pbesol | 300 eV | 83 | one point |  | −363.36514 | 1.961 2.070 3.618 3.653 |
| VASP | supercell | pbesol | 300 eV | 83 | one point |  | −363.37174 | 1.964 2.080 3.621 3.654 |
| VASP | supercell | pbesol | 300 eV | 83 | one point |  | −363.37067 | 1.960 2.075 3.621 3.653 |
| VASP | supercell | pbesol | 300 eV | 83 | one point | +1 | −365.17015 | 1.920 2.631 3.646 3.689; 1.909 1.922 3.039 3.662 |
| VASP | supercell | pbesol | 300 eV | 83 | one point | +1 | −365.45166 | 1.885 1.929 3.674 3.695; 1.895 1.923 2.075 3.678 |
| VASP | supercell | pbesol | 300 eV | 83 | one point | +1 | −365.17042 | 1.921 2.623 3.642 3.691; 1.911 1.924 3.030 3.663 |
| VASP | supercell | r2scan+rvv10 | 330 eV | 84 | one point |  | −1396.53045 | 2.011 2.132 4.073 4.075 |
| VASP | supercell | r2scan+rvv10 | 330 eV | 83 | one point | +2 | −1386.10880 | 1.921 1.941 3.916 3.990 |
| VASP | supercell | r2scan+rvv10 | 330 eV | 83 | one point |  | −1381.44625 | 1.971 2.108 3.957 3.986 |
| VASP | supercell | r2scan+rvv10 | 330 eV | 83 | one point | +1 | −1383.56203 | 1.868 1.925 4.014 4.031; 1.891 1.932 2.162 4.017 |
| VASP | supercell | pbesol | 300 eV | 84 | one point |  | −368.04458 | 2.027 2.112 3.740 3.750 |
| VASP | supercell | hse06 | 330 eV | 83 | one point | +2 | −416.88634 | 1.561 1.592 4.198 4.277 |
| VASP | supercell | hse06 | 330 eV | 84 | one point |  | −417.28570 | 1.696 1.802 4.343 4.347 |
| VASP | supercell | hse06 | 330 eV | 83 | one point | +1 | −414.07211 | 1.528 1.604 4.296 4.316; 1.567 1.622 2.248 4.299 |
| VASP | supercell | hse06 | 330 eV | 83 | one point |  | −412.05577 | 1.653 1.794 4.225 4.255 |
